# Excerpts of the magnetic runs: Li2Cr2AsBr5 (part 2 of 4)

These runs are our DFT code's, and start from VASP's structure. Unless another functional is named they are based on r²SCAN, with a Hubbard U where the polymorph has one.

The nominal charges in Li2Cr2AsBr5 are Li +1, Cr +3, As -3 and Br -1.



Our DFT code, high-frequency dielectric tensor by linear response in HSE06, polymorph S9, and the hybrid's share of exact exchange
  4.472   -0.000   -0.169
 -0.000    5.777    0.000
 -0.169    0.000    3.489
3 / trace = 3 / 13.738 = 0.218
Our DFT code warned that the k-mesh looks too coarse for this response.

On the structure relaxed in r2SCAN+EpsX+D4, polymorph S9 (40 atoms, P2_1/m, 24.521 Å³ an atom). The gaps are between the points of a coarse k-mesh, and so are upper limits
method and order                E (eV)         gap (eV)  net moment (μB)  moments (μB)
r2SCAN+EpsX+D4, lowest order    -104048.07051  2.043     0.0              Cr +3.59,+3.65,+3.59,+3.65,-3.59,-3.65,-3.59,-3.65
r2SCAN+EpsX+D4, parallel spins  -104048.07016  2.042     32.0             Cr +3.59,+3.65,+3.59,+3.65,+3.59,+3.65,+3.59,+3.65
HSE06+D4, lowest order          -103835.09122  1.331     0.0              Cr +3.57,+3.61,+3.57,+3.61,-3.57,-3.61,-3.57,-3.61

The lowest order's own cell after that relaxation, and its moments over 0.3 μB, polymorph S9
a =   0.0000  -3.6832   0.0000  (Å; length 3.683)
b =  -7.4897   0.0000  -0.0174  (Å; length 7.490)
c =   2.5580   0.0000 -35.5499  (Å; length 35.642)
element  fractional position   moment (μB)
Cr       0.6635 0.5886 0.3810  +3.59
Cr       0.6634 0.2689 0.2410  +3.65
Cr       0.1635 0.4106 0.1192  +3.59
Cr       0.1634 0.7304 0.2592  +3.65
Cr       0.6635 0.5886 0.8810  -3.59
Cr       0.6634 0.2689 0.7410  -3.65
Cr       0.1635 0.4106 0.6192  -3.59
Cr       0.1634 0.7304 0.7592  -3.65

Starting structure, polymorph F1 (state F1-1), as r²SCAN+rVV10 relaxed it
atoms  volume (Å³ an atom)
20     23.847

Our DFT code, linear response in r²SCAN+U, polymorph F1, in a first state, with U in = Cr 4.0 eV, cell repeated 2×1×1
Crystal: 40 atoms, lattice volume = 953.886 Å³
Cr (atom 4 and its equivalents): n₀ = 4.5732, χ₀ = -0.1434 eV⁻¹, χ = -0.1015 eV⁻¹, U = 2.883 eV
Cr (atom 5 and its equivalents): n₀ = 4.7550, χ₀ = -0.2599 eV⁻¹, χ = -0.1239 eV⁻¹, U = 4.165 eV
Cr (atom 6 and its equivalents): n₀ = 4.5785, χ₀ = -0.1461 eV⁻¹, χ = -0.1022 eV⁻¹, U = 2.940 eV
Cr (atom 7 and its equivalents): n₀ = 4.7779, χ₀ = -0.2633 eV⁻¹, χ = -0.1227 eV⁻¹, U = 4.295 eV

Our DFT code, linear response in r²SCAN+U, polymorph F1, in the lowest state of the search below, with U in = Cr 3.57 eV, cell repeated 2×1×1
Crystal: 40 atoms, lattice volume = 953.886 Å³
Cr (atom 4 and its equivalents): n₀ = 4.5849, χ₀ = -0.1475 eV⁻¹, χ = -0.1033 eV⁻¹, U = 2.902 eV
Cr (atom 5 and its equivalents): n₀ = 4.7565, χ₀ = -0.2705 eV⁻¹, χ = -0.1263 eV⁻¹, U = 4.162 eV
Cr (atom 6 and its equivalents): n₀ = 4.5896, χ₀ = -0.1501 eV⁻¹, χ = -0.1040 eV⁻¹, U = 2.956 eV
Cr (atom 7 and its equivalents): n₀ = 4.7773, χ₀ = -0.2749 eV⁻¹, χ = -0.1254 eV⁻¹, U = 4.279 eV

U by element, polymorph F1. The U used comes from the state before the last search, as the mean over that element's sites, and the last column is how far it moves when recalculated in that search's lowest state
element  U used (eV)  from             change (eV)
Cr       3.57         linear response  0.0

Occupation-matrix control in r²SCAN+U, polymorph F1, Cr with 4 electrons: 9 of 9 starts converged (the shell has 5 high-spin fillings), and the lowest 9 are listed
start                     above lowest (eV an ion)  gap (eV)  moments (μB)
↑ z2 xz yz xy, ↓ none     0.0000                    1.02      Cr |m| 3.59 to 3.72 As -0.12,-0.10
↑ xz yz x2-y2 xy, ↓ none  0.0000                    1.02      Cr |m| 3.59 to 3.72 As -0.12,-0.10
↑ z2 xz x2-y2 xy, ↓ none  0.0000                    1.02      Cr |m| 3.59 to 3.72 As -0.12,-0.10
↑ z2 xz yz x2-y2, ↓ none  0.0000                    1.02      Cr |m| 3.59 to 3.72 As -0.12,-0.10
↑ xz yz xy, ↓ xy          0.6147                    0.90      Cr |m| 1.80 to 3.71 As -0.12,-0.12
↑ z2 yz x2-y2 xy, ↓ none  0.7288                    0.14      Cr |m| 3.48 to 3.72 As -0.13,-0.10
↑ xz yz xy, ↓ yz          1.2904                    0.37      Cr |m| 1.69 to 1.82
↑ yz xy, ↓ yz xy          1.6485                    0.81      Cr |m| 0.00 to 0.20
↑ xz xy, ↓ xz xy          1.6485                    0.81      Cr |m| 0.00 to 0.20

Our DFT code, U-ramping in r²SCAN+U, polymorph F1 (some columns)
ramp step   1: up U = 0.0000 eV  F+E_penalty+E_count = -52031.47477462 eV  (n_scf = 36, accepted)
ramp step   2: up U = 0.2500 eV  F+E_penalty+E_count = -52031.11037678 eV  (n_scf = 13, accepted)
ramp step   3: up U = 0.5000 eV  F+E_penalty+E_count = -52030.75179114 eV  (n_scf = 12, accepted)
ramp step   4: up U = 1.0000 eV  F+E_penalty+E_count = -52030.05145790 eV  (n_scf = 13, accepted)
ramp step   5: up U = 1.5000 eV  F+E_penalty+E_count = -52029.37265361 eV  (n_scf = 13, accepted)
ramp step   6: up U = 2.2500 eV  F+E_penalty+E_count = -52028.39260812 eV  (n_scf = 13, accepted)
ramp step   7: up U = 3.0000 eV  F+E_penalty+E_count = -52027.45561639 eV  (n_scf = 13, accepted)
ramp step   8: up U = 3.5700 eV  F+E_penalty+E_count = -52026.77057010 eV  (n_scf = 13, accepted)

The routes to the ground state at that U, polymorph F1. Each is named for its start, which the run is free to leave. The fillings tried have the nominal charge's count of electrons, or one within an electron of it. Where none of them beat the state that the search began with, an element's lowest filling is that state's
route                          E (eV)        gap (eV)  moments (μB)
lowest of all                  -52026.77308  1.013     Cr +3.60,+3.69,-3.59,+3.71 As -0.12,-0.11
each element's lowest filling  -52026.77056  1.018     Cr +3.60,+3.69,+3.59,+3.72 As -0.12,-0.10
Our code's search              -52026.77308  1.013     Cr +3.60,+3.69,-3.59,+3.71 As -0.12,-0.11
U-ramping                      -52026.77057  1.018     Cr +3.60,+3.69,+3.59,+3.72 As -0.12,-0.10

Unlike fillings after relaxation of the cell and atoms in r²SCAN+U+D4, polymorph F1. The spin orders are calculated on filling 1
state      atoms  volume (Å³ an atom)  space group  E (eV)        gap (eV)  moments (μB)
filling 1  20     24.779               Pm           -52028.79109  0.718     Cr +3.64,+3.79,+3.63,+3.82 As -0.16,-0.14
filling 2  20     24.638               P1           -52023.64906  1.09      Cr +1.81,+1.77,+1.84,+1.79

The same in HSE06+D4, polymorph F1
state      E (eV)        gap (eV)  moments (μB)
filling 1  -51917.43147  1.143     Cr +3.59,+3.68,+3.58,+3.70 As -0.11,-0.09
filling 2  -51912.21791  1.262     Cr +1.83,+1.82,+1.87,+1.82

The primitive cell to which the supercells and wavevectors below refer, and its spins, polymorph F1
a =   3.6989   0.0001  -0.0020  (Å; length 3.699)
b =   0.0010   7.5820   0.0263  (Å; length 7.582)
c =   0.0134   1.3261  17.6751  (Å; length 17.725)
element  fractional position   moment (μB)
Cr       0.5208 0.0781 0.8613  +3.64
Cr       0.5205 0.7733 0.1511  +3.79
Cr       0.0212 0.4208 0.3799  +3.63
Cr       0.0204 0.2222 0.1032  +3.82

Collinear spin orders in r²SCAN+U, polymorph F1: the lowest 14 of 56, each against parallel spins in its own supercell (rows of the matrix on the primitive cell)
supercell    spins         above parallel (meV a primitive cell)  gap (eV)
100/010/002  udddduuu      -0.040                                 0.65
100/010/003  uuuuduuuuddd  -0.027                                 0.65
100/011/002  udddduuu      0.424                                  0.76
100/020/001  uuuudddd      0.500                                  0.76
100/011/002  uuuuuudu      1.948                                  0.64
100/020/001  uududdud      2.963                                  0.72
100/011/002  ududdudu      3.055                                  0.71
100/010/001  uudu          4.150                                  0.64
100/010/002  ududdudu      4.196                                  0.64
100/011/002  uuuuudud      5.721                                  0.69
100/030/001  uuuuududdudu  7.107                                  0.69
100/020/001  udddduuu      7.750                                  0.73
100/011/002  uuuudddd      7.851                                  0.73
100/010/001  uddd          8.446                                  0.64

The order that is called the lowest from here on, polymorph F1
udddduuu in 100/010/002

Heisenberg fit, E = −Σ J s·s′ over pairs of unit spins within 9.5 Å, polymorph F1: 56 orders, rms energy 162.057 meV, rms miss of an order that is left out 12.869 meV
pair   distance (Å)  pairs a cell  J (meV)         error (meV)
Cr–Cr  3.70–3.70     4             18.680          0.505
Cr–Cr  3.91–3.91     2             -2.068          1.129
Cr–Cr  4.71–4.71     2             31.672          1.165
Cr–Cr  4.87–4.87     2             3.703           1.211
Cr–Cr  5.03–5.03     2             0.893           1.139
Cr–Cr  5.24–5.24     1             1.920           1.501
Cr–Cr  5.47–5.47     1             1.779           1.482
Cr–Cr  6.41–6.42     2             -0.180          0.861
Cr–Cr  6.53–6.60     4             0.783           0.682
Cr–Cr  6.86–6.86     2             -0.023          0.919
Cr–Cr  7.04–7.04     2             -0.161          0.905
Cr–Cr  7.15–7.15     2             -1.841          0.962
Cr–Cr  7.26–7.26     2             -0.680          0.885
Cr–Cr  7.40–7.40     4             6.868           0.609
Cr–Cr  7.50–7.58     5             -0.781          0.386
Cr–Cr  7.64–7.72     3             0.938           0.666
Cr–Cr  8.36–8.44     10            0.321           0.203
Cr–Cr  8.49–8.49     2             not determined
Cr–Cr  8.63–8.63     2             not determined
Cr–Cr  8.92–8.92     2             not determined
Cr–Cr  9.06–9.07     2             not determined
Cr–Cr  9.20–9.20     2             not determined
Cr–Cr  9.32–9.32     2             not determined

Our DFT code, HSE06, polymorph F1, the lowest order, run in supercell 100/010/002
Crystal: 40 atoms, lattice volume = 991.148 Å³
Magnetization: 0.0000 μB (168.0000 up, 168.0000 down)
Absolute magnetization: 34.6279 μB (∫|ρ↑−ρ↓|, with the PAW one-centre terms)
E sigma→0 (E₀):  -103826.180918 eV

Our DFT code, HSE06, polymorph F1, a rival (uuuu in 100/010/001), run in supercell 100/010/002
Crystal: 40 atoms, lattice volume = 991.148 Å³
Magnetization: 32.0000 μB (184.0000 up, 152.0000 down)
Absolute magnetization: 34.6382 μB (∫|ρ↑−ρ↓|, with the PAW one-centre terms)
E sigma→0 (E₀):  -103826.180557 eV

That rival above the lowest order, polymorph F1. It is the closest among the orders that fit one supercell with the lowest, kept their moments before the hybrid and differ from it in the fitted pairs' alignments. The hybrid's difference is rounded to a hundredth of a meV
functional  meV a primitive cell
r²SCAN+U    0.040
HSE06       0.180
other orders that lie below that rival in r²SCAN+U and weren't run in HSE06: 1, the nearest within 0.013 meV of the lowest

Classical Monte Carlo on the fitted couplings, without anisotropy, polymorph F1. Those that aren't determined keep the damped fit's own values. The order parameter m is the root of the spins' share in their strongest wavevector, and the other columns are the largest cell's. χ is from the net moment's mean square with nothing subtracted, so in a cell with a net moment it grows with the cell
T (K)  m, 320 spins  m, 896 spins  m, 3200 spins  C (k_B a spin)  χ (μB/T a spin)  net moment / saturation  wavevector
5      0.687         0.623         0.407          1.12            31.9             0.125                    0 0.2 0.25
12.5   0.780         0.571         0.429          0.95            3.06             0.053                    0 0.3 0
16.6   0.668         0.524         0.377          1.02            18.6             0.175                    0 0.2 0
20.5   0.642         0.505         0.334          1.16            3.31             0.080                    0 0.1 0.25
27.3   0.598         0.471         0.375          1.07            6.69             0.128                    0 0.2 0
36.2   0.598         0.448         0.296          1.16            1.26             0.064                    0 0.1 0
48     0.546         0.498         0.305          0.97            4.82             0.143                    0 0.2 0.25
59.4   0.536         0.425         0.305          0.96            2.95             0.121                    0 0.2 0.5
77     0.526         0.398         0.269          1.34            1.6              0.104                    0 0.2 0
97.4   0.477         0.360         0.254          1.27            0.75             0.078                    0 0.3 0
129    0.449         0.344         0.228          1.11            0.503            0.075                    0 0.5 0.25
160    0.413         0.316         0.207          1.11            0.245            0.059                    0 0.4 0.5
212    0.366         0.262         0.160          0.80            0.121            0.047                    0 0.4 0.75
282    0.309         0.212         0.125          0.64            0.0574           0.037                    0 0.4 0

Peaks in that Monte Carlo, polymorph F1
spins  peak of m's variance (K)  maximum of smoothed C (K)  its height (k_B a spin)
320    29.51                     112                        1.26
896    23.34                     90.8                       1.25
3200   13.5                      105                        1.29
peak of m's variance for 8 sets of couplings drawn from the fit's errors, each cooled through half as many temperatures, 320 spins (K): 19.94, 54.58, 106.89, 21.11, 102.37, 77.84, 25.8, 56.81
their standard deviation (K): 35.07
m at the lowest temperature (2 K), from the smallest cell to the largest: 0.777, 0.751, 0.467
the largest cell's strongest wavevector at the 7 temperatures below the peak: 0 0.2 0.25 at 3; 0 0.3 0.5 at 1; 0 0.3 0.75 at 1; 0 0.2 0 at 1; others at 1
its highest m there: 0.486, too low to establish an order with one wavevector
m stays large well above the peak of its variance, so that peak may lie below the temperature at which the order is lost

The lowest order after its own relaxation in r²SCAN+U+D4, polymorph F1. A supercell has its own k-mesh, so this energy doesn't compare with the primitive cell's
state         atoms  volume (Å³ an atom)  space group  E (eV)         gap (eV)  moments (μB)
lowest order  40     24.779               Pm           -104057.58186  0.718     Cr +3.64,-3.79,-3.63,-3.82,-3.64,+3.79,+3.63,+3.82 As +0.16,+0.14,-0.16,-0.14


Our DFT code, the lowest of the runs with spin–orbit coupling, polymorph F1. Fully relativistic potentials give this energy a zero of its own.
  R²SCAN+U gives a shell that isn't half full too little orbital moment, in an f shell by several times, so its orbital and total
  moments here are unreliable
Magnetization: |M| = 0.0000 μB,  M = (-0.0000, -0.0000, +0.0000) μB
E sigma→0 (E₀):  -103965.300170 eV
--- Hubbard shell moments (per corrected site; Tr N in electrons; μ in μ_B) ---
  shell 0 (Cr): Tr N=4.5610  μ_S=(+3.9644, -0.0075, -0.0024)  μ_L=(-0.0002, -0.0000, +0.0000)  μ=(+3.9641, -0.0075, -0.0024)
  shell 1 (Cr): Tr N=4.7406  μ_S=(-4.2014, +0.0080, +0.0025)  μ_L=(+0.0008, -0.0000, +0.0000)  μ=(-4.2006, +0.0080, +0.0025)
  shell 2 (Cr): Tr N=4.5667  μ_S=(-3.9735, +0.0076, +0.0024)  μ_L=(+0.0001, +0.0000, -0.0000)  μ=(-3.9734, +0.0076, +0.0024)
  shell 3 (Cr): Tr N=4.7716  μ_S=(-4.2489, +0.0081, +0.0026)  μ_L=(+0.0004, -0.0000, -0.0000)  μ=(-4.2485, +0.0081, +0.0025)
  shell 4 (Cr): Tr N=4.5610  μ_S=(-3.9644, +0.0075, +0.0024)  μ_L=(+0.0002, +0.0000, -0.0000)  μ=(-3.9641, +0.0075, +0.0024)
  (the other shells' lines are left out)



Our DFT code, high-frequency dielectric tensor by linear response in HSE06, polymorph F1, and the hybrid's share of exact exchange
  5.940    0.001   -0.001
  0.001    4.580    0.147
 -0.001    0.147    3.543
3 / trace = 3 / 14.064 = 0.213
Our DFT code warned that the k-mesh looks too coarse for this response.

On the structure relaxed in r2SCAN+EpsX+D4, polymorph F1 (40 atoms, Pm, 24.151 Å³ an atom). The gaps are between the points of a coarse k-mesh, and so are upper limits
method and order                E (eV)         gap (eV)  net moment (μB)  moments (μB)
r2SCAN+EpsX+D4, lowest order    -104048.47754  1.896     0.0              Cr +3.59,-3.64,-3.57,-3.65,-3.59,+3.64,+3.57,+3.65
r2SCAN+EpsX+D4, parallel spins  -104048.47719  1.893     32.0             Cr +3.59,+3.64,+3.57,+3.65,+3.59,+3.64,+3.57,+3.65
HSE06+D4, lowest order          -103835.15397  1.215     0.0              Cr +3.57,-3.61,-3.55,-3.61,-3.57,+3.61,+3.55,+3.61

The lowest order's own cell after that relaxation, and its moments over 0.3 μB, polymorph F1
a =   3.6787  -0.0001  -0.0022  (Å; length 3.679)
b =   0.0005   7.4695   0.0004  (Å; length 7.469)
c =   0.0250   2.4930  35.1567  (Å; length 35.245)
element  fractional position   moment (μB)
Cr       0.5208 0.0807 0.4307  +3.59
Cr       0.5206 0.7667 0.0732  -3.64
Cr       0.0210 0.4185 0.1897  -3.57
Cr       0.0205 0.2248 0.0536  -3.65
Cr       0.5208 0.0807 0.9307  -3.59
Cr       0.5206 0.7667 0.5732  +3.64
Cr       0.0210 0.4185 0.6897  +3.57
Cr       0.0205 0.2248 0.5536  +3.65

Starting structure, polymorph F3 (state F3-1), as r²SCAN+rVV10 relaxed it
atoms  volume (Å³ an atom)
20     23.887

Our DFT code, linear response in r²SCAN+U, polymorph F3, in a first state, with U in = Cr 4.0 eV, cell repeated 2×1×1
Crystal: 40 atoms, lattice volume = 955.496 Å³
Cr (atom 4 and its equivalents): n₀ = 4.5635, χ₀ = -0.1399 eV⁻¹, χ = -0.1007 eV⁻¹, U = 2.783 eV
Cr (atom 5 and its equivalents): n₀ = 4.7761, χ₀ = -0.2616 eV⁻¹, χ = -0.1221 eV⁻¹, U = 4.287 eV

Our DFT code, linear response in r²SCAN+U, polymorph F3, in the lowest state of the search below, with U in = Cr 3.54 eV, cell repeated 2×1×1
Crystal: 40 atoms, lattice volume = 955.496 Å³
Cr (atom 4 and its equivalents): n₀ = 4.5766, χ₀ = -0.1439 eV⁻¹, χ = -0.1026 eV⁻¹, U = 2.796 eV
Cr (atom 5 and its equivalents): n₀ = 4.7768, χ₀ = -0.2737 eV⁻¹, χ = -0.1248 eV⁻¹, U = 4.274 eV

U by element, polymorph F3. The U used comes from the state before the last search, as the mean over that element's sites, and the last column is how far it moves when recalculated in that search's lowest state
element  U used (eV)  from             change (eV)
Cr       3.54         linear response  0.0

Occupation-matrix control in r²SCAN+U, polymorph F3, Cr with 4 electrons: 9 of 9 starts converged (the shell has 5 high-spin fillings), and the lowest 9 are listed
start                     above lowest (eV an ion)  gap (eV)  moments (μB)
↑ z2 xz yz xy, ↓ none     0.0000                    0.76      Cr |m| 3.61 to 3.65
↑ z2 xz x2-y2 xy, ↓ none  0.0000                    0.76      Cr |m| 3.61 to 3.65
↑ z2 yz x2-y2 xy, ↓ none  0.0000                    0.76      Cr |m| 3.61 to 3.65
↑ xz yz xy, ↓ xz          0.0000                    0.76      Cr |m| 3.61 to 3.65
↑ xz yz x2-y2 xy, ↓ none  0.4029                    0.63      Cr |m| 3.56 to 3.64
↑ z2 xz yz x2-y2, ↓ none  0.4029                    0.63      Cr |m| 3.56 to 3.64
↑ xz yz xy, ↓ xy          1.2334                    0.00      Cr |m| 1.80 to 2.04
↑ xz xy, ↓ xz xy          3.9134                    0.90      Cr |m| 0.00 to 0.00
↑ yz xy, ↓ yz xy          3.9134                    0.90      Cr |m| 0.00 to 0.00

Our DFT code, U-ramping in r²SCAN+U, polymorph F3 (some columns)
ramp step   1: up U = 0.0000 eV  F+E_penalty+E_count = -52031.43466791 eV  (n_scf = 26, accepted)
ramp step   2: up U = 0.2500 eV  F+E_penalty+E_count = -52031.06698115 eV  (n_scf = 12, accepted)
ramp step   3: up U = 0.5000 eV  F+E_penalty+E_count = -52030.70491736 eV  (n_scf = 12, accepted)
ramp step   4: up U = 1.0000 eV  F+E_penalty+E_count = -52029.99710286 eV  (n_scf = 12, accepted)
ramp step   5: up U = 1.5000 eV  F+E_penalty+E_count = -52029.31026709 eV  (n_scf = 12, accepted)
ramp step   6: up U = 2.2500 eV  F+E_penalty+E_count = -52028.31760346 eV  (n_scf = 12, accepted)
ramp step   7: up U = 3.0000 eV  F+E_penalty+E_count = -52027.36788056 eV  (n_scf = 12, accepted)
ramp step   8: up U = 3.5400 eV  F+E_penalty+E_count = -52026.70937453 eV  (n_scf = 12, accepted)

The routes to the ground state at that U, polymorph F3. Each is named for its start, which the run is free to leave. The fillings tried have the nominal charge's count of electrons, or one within an electron of it. Where none of them beat the state that the search began with, an element's lowest filling is that state's
route                          E (eV)        gap (eV)  moments (μB)
lowest of all                  -52026.70937  0.761     Cr +3.61,+3.65,+3.61,+3.65
each element's lowest filling  -52026.70937  0.762     Cr +3.61,+3.65,+3.61,+3.65
Our code's search              -52026.70937  0.762     Cr +3.61,+3.65,+3.61,+3.65
U-ramping                      -52026.70937  0.761     Cr +3.61,+3.65,+3.61,+3.65

Unlike fillings after relaxation of the cell and atoms in r²SCAN+U+D4, polymorph F3. The spin orders are calculated on filling 1
state      atoms  volume (Å³ an atom)  space group  E (eV)        gap (eV)  moments (μB)
filling 1  20     24.787               P2_1/m       -52028.75032  0.56      Cr +3.64,+3.77,+3.64,+3.77 As -0.14,-0.14
filling 2  20     24.515               P2_1         -52026.31829  0.536     Cr +1.81,+3.78,+1.81,+3.78 As -0.14,-0.14

The same in HSE06+D4, polymorph F3
state      E (eV)        gap (eV)  moments (μB)
filling 1  -51917.36444  1.04      Cr +3.60,+3.66,+3.60,+3.66
filling 2  -51914.94561  1.026     Cr +1.82,+3.66,+1.82,+3.66

The primitive cell to which the supercells and wavevectors below refer, and its spins, polymorph F3
a =   0.0000  -3.6997  -0.0000  (Å; length 3.700)
b =  -7.6381   0.0000   0.0347  (Å; length 7.638)
c =   0.6968  -0.0000 -17.5463  (Å; length 17.560)
element  fractional position   moment (μB)
Cr       0.7493 0.6433 0.0897  +3.64
Cr       0.2494 0.7915 0.5795  +3.77
Cr       0.2495 0.3559 0.9106  +3.64
Cr       0.7495 0.2079 0.4208  +3.77

Collinear spin orders in r²SCAN+U, polymorph F3: the lowest 14 of 24, each against parallel spins in its own supercell (rows of the matrix on the primitive cell)
supercell    spins         above parallel (meV a primitive cell)  gap (eV)
100/011/002  udduduud      -2.673                                 0.71
100/011/002  uuududuu      -1.985                                 0.71
100/020/001  uuuddddu      -1.937                                 0.71
100/011/003  uuuuuduuuuud  -1.315                                 0.66
100/011/002  uudddduu      -1.194                                 0.71
100/020/001  udduduud      -0.885                                 0.71
100/020/001  uudddduu      0.466                                  0.71
100/011/002  uududuuu      0.518                                  0.54
100/010/001  udud          0.924                                  0.57
100/010/002  uuuudddd      2.340                                  0.58
100/010/001  uudu          2.733                                  0.58
100/010/001  uuud          169.673                                0.39
100/010/002  uudddduu      170.553                                0.39
100/020/001  ududdudu      170.634                                0.38

The order that is called the lowest from here on, polymorph F3
udduduud in 100/011/002
By total energy a primitive cell, a run in another supercell lies below it, because the two supercells' parallel starts differ by more than its lead over that run. That can come from their k-meshes, or from a parallel start trapped in a higher state, which would flatter its supercell's orders, so this order may not be the lowest.

Heisenberg fit, E = −Σ J s·s′ over pairs of unit spins within 7.0 Å, polymorph F3: 24 orders, rms energy 145.535 meV, rms miss of an order that is left out 4.187 meV
pair   distance (Å)  pairs a cell  J (meV)  error (meV)
Cr–Cr  3.70–3.70     4             21.724   0.269
Cr–Cr  4.19–4.19     2             0.049    0.729
Cr–Cr  4.70–4.70     2             42.812   0.431
Cr–Cr  5.47–5.47     2             -0.465   0.378
Cr–Cr  6.67–6.67     2             0.038    0.360
Cr–Cr  6.70–6.70     2             0.511    0.669
Cr–Cr  6.82–6.83     2             0.125    0.389

Our DFT code, HSE06, polymorph F3, the lowest order, run in supercell 100/011/002
Crystal: 40 atoms, lattice volume = 991.494 Å³
Magnetization: 0.0000 μB (168.0000 up, 168.0000 down)
Absolute magnetization: 34.5347 μB (∫|ρ↑−ρ↓|, with the PAW one-centre terms)
E sigma→0 (E₀):  -103826.131241 eV

Our DFT code, HSE06, polymorph F3, a rival (uuududuu in 100/011/002), run in supercell 100/011/002
Crystal: 40 atoms, lattice volume = 991.494 Å³
Magnetization: 16.0000 μB (176.0000 up, 160.0000 down)
Absolute magnetization: 34.5401 μB (∫|ρ↑−ρ↓|, with the PAW one-centre terms)
E sigma→0 (E₀):  -103826.129285 eV


Classical Monte Carlo on the fitted couplings, without anisotropy, polymorph F3. The order parameter m is the root of the spins' share in their strongest wavevector, and the other columns are the largest cell's. χ is from the net moment's mean square with nothing subtracted, so in a cell with a net moment it grows with the cell
T (K)  m, 320 spins  m, 1344 spins  m, 3200 spins  C (k_B a spin)  χ (μB/T a spin)  net moment / saturation  wavevector
14.3   0.563         0.669          0.718          0.90            3.23             0.062                    0 0.5 0.5
19     0.590         0.517          0.624          1.00            1.7              0.053                    0 0.5 0.5
23.5   0.636         0.474          0.482          1.13            2.7              0.076                    0 0.5 0.25
31.2   0.618         0.495          0.506          0.90            1.87             0.070                    0 0.5 0.5
41.4   0.540         0.448          0.390          1.01            1.14             0.064                    0 0.5 0.25
51.2   0.513         0.431          0.369          1.10            0.75             0.058                    0 0.5 0.25
68     0.477         0.372          0.300          1.08            0.421            0.049                    0 0.5 0
84.1   0.445         0.316          0.243          0.87            0.362            0.052                    0 0.4 0.25
112    0.433         0.278          0.205          1.04            0.204            0.045                    0 0.5 0.25

Peaks in that Monte Carlo, polymorph F3
spins  peak of m's variance (K)  maximum of smoothed C (K)  its height (k_B a spin)
320    12.88                     59                         1.12
1344   41.04                     36                         1.17
3200   47.29                     5                          1.12
peak of m's variance for 8 sets of couplings drawn from the fit's errors, each cooled through half as many temperatures, 320 spins (K): 41.44, 11.76, 23.94, 32.75, 11.38, 36.7, 78.19, 11.55
their standard deviation (K): 22.53
m at the lowest temperature (2 K), from the smallest cell to the largest: 0.844, 0.878, 0.894
the largest cell's strongest wavevector at the 26 temperatures below the peak: 0 0.5 0.5 at 21; 0 0.5 0.25 at 5
its highest m there: 0.894

The lowest order after its own relaxation in r²SCAN+U+D4, polymorph F3. A supercell has its own k-mesh, so this energy doesn't compare with the primitive cell's
state         atoms  volume (Å³ an atom)  space group  E (eV)         gap (eV)  moments (μB)
lowest order  40     24.787               P2_1/m       -104057.51295  0.774     Cr +3.64,-3.78,-3.64,+3.78,-3.64,+3.78,+3.64,-3.78 As +0.14,-0.14,-0.14,+0.14


Our DFT code, the lowest of the runs with spin–orbit coupling, polymorph F3. Fully relativistic potentials give this energy a zero of its own.
  R²SCAN+U gives a shell that isn't half full too little orbital moment, in an f shell by several times, so its orbital and total
  moments here are unreliable
Magnetization: |M| = 0.0000 μB,  M = (-0.0000, +0.0000, -0.0000) μB
E sigma→0 (E₀):  -103965.256431 eV
--- Hubbard shell moments (per corrected site; Tr N in electrons; μ in μ_B) ---
  shell 0 (Cr): Tr N=4.5533  μ_S=(+3.4606, -0.0091, -1.9229)  μ_L=(-0.0001, +0.0000, +0.0065)  μ=(+3.4605, -0.0091, -1.9164)
  shell 1 (Cr): Tr N=4.7609  μ_S=(-3.6771, +0.0097, +2.0426)  μ_L=(+0.0027, -0.0000, -0.0025)  μ=(-3.6744, +0.0097, +2.0402)
  shell 2 (Cr): Tr N=4.5533  μ_S=(-3.4607, +0.0091, +1.9229)  μ_L=(+0.0001, -0.0000, -0.0065)  μ=(-3.4605, +0.0091, +1.9165)
  shell 3 (Cr): Tr N=4.7609  μ_S=(+3.6772, -0.0097, -2.0427)  μ_L=(-0.0027, -0.0000, +0.0025)  μ=(+3.6745, -0.0097, -2.0402)
  shell 4 (Cr): Tr N=4.5533  μ_S=(-3.4606, +0.0091, +1.9229)  μ_L=(+0.0001, -0.0000, -0.0065)  μ=(-3.4605, +0.0091, +1.9164)
  (the other shells' lines are left out)



Our DFT code, high-frequency dielectric tensor by linear response in HSE06, polymorph F3, and the hybrid's share of exact exchange
  3.961    0.000   -0.296
  0.000    6.029   -0.000
 -0.296   -0.000    3.773
3 / trace = 3 / 13.763 = 0.218
Our DFT code warned that the k-mesh looks too coarse for this response.

On the structure relaxed in r2SCAN+EpsX+D4, polymorph F3 (40 atoms, P2_1/m, 24.144 Å³ an atom). The gaps are between the points of a coarse k-mesh, and so are upper limits
method and order                E (eV)         gap (eV)  net moment (μB)  moments (μB)
r2SCAN+EpsX+D4, lowest order    -104048.02461  1.91      0.0              Cr +3.60,-3.60,-3.60,+3.60,-3.60,+3.60,+3.60,-3.60
r2SCAN+EpsX+D4, parallel spins  -104048.01318  1.808     32.0             Cr +3.60,+3.60,+3.60,+3.60,+3.60,+3.60,+3.60,+3.60
HSE06+D4, lowest order          -103835.0668   1.22      0.0              Cr +3.57,-3.56,-3.57,+3.56,-3.57,+3.56,+3.57,-3.56

The lowest order's own cell after that relaxation, and its moments over 0.3 μB, polymorph F3
a =   0.0000   3.6854  -0.0000  (Å; length 3.685)
b = -15.2004  -0.0001   0.0035  (Å; length 15.200)
c =   6.9811  -0.0000  17.2381  (Å; length 18.598)
element  fractional position   moment (μB)
Cr       0.2505 0.2751 0.9093  +3.60
Cr       0.7506 0.1122 0.4206  -3.60
Cr       0.7506 0.7244 0.0905  -3.60
Cr       0.2505 0.8873 0.5791  +3.60
Cr       0.2505 0.7751 0.9093  -3.60
Cr       0.7506 0.6122 0.4206  +3.60
Cr       0.7506 0.2244 0.0905  +3.60
Cr       0.2505 0.3873 0.5791  -3.60

Starting structure, polymorph S11, as r²SCAN+rVV10 relaxed it
atoms  volume (Å³ an atom)
60     23.112

Our DFT code, linear response in r²SCAN+U, polymorph S11, in a first state, with U in = Cr 4.0 eV, cell repeated 1×1×1
Crystal: 60 atoms, lattice volume = 1386.744 Å³
Cr (atom 12 and its equivalents): n₀ = 4.5625, χ₀ = -0.2313 eV⁻¹, χ = -0.1176 eV⁻¹, U = 4.036 eV
Cr (atom 13 and its equivalents): n₀ = 4.6320, χ₀ = -0.3132 eV⁻¹, χ = -0.1410 eV⁻¹, U = 3.768 eV
Cr (atom 14 and its equivalents): n₀ = 4.5623, χ₀ = -0.2344 eV⁻¹, χ = -0.1181 eV⁻¹, U = 4.052 eV
Cr (atom 15 and its equivalents): n₀ = 4.6290, χ₀ = -0.3100 eV⁻¹, χ = -0.1407 eV⁻¹, U = 3.751 eV
Cr (atom 16 and its equivalents): n₀ = 4.5796, χ₀ = -0.1487 eV⁻¹, χ = -0.1032 eV⁻¹, U = 2.964 eV
Cr (atom 17 and its equivalents): n₀ = 4.7590, χ₀ = -0.2649 eV⁻¹, χ = -0.1240 eV⁻¹, U = 4.248 eV
Cr (atom 18 and its equivalents): n₀ = 4.5781, χ₀ = -0.1511 eV⁻¹, χ = -0.1039 eV⁻¹, U = 3.007 eV
Cr (atom 19 and its equivalents): n₀ = 4.7591, χ₀ = -0.2859 eV⁻¹, χ = -0.1277 eV⁻¹, U = 4.296 eV
(the other sites' lines are left out, though they count in each element's mean)

Our DFT code, linear response in r²SCAN+U, polymorph S11, in the lowest state of an earlier search, with U in = Cr 3.72 eV, cell repeated 1×1×1
Crystal: 60 atoms, lattice volume = 1386.744 Å³
The response gave no U.

Mean energy of the shell's filled levels (eV), polymorph S11, and the U at which r²SCAN+U meets HSE06: U in + (HSE06 − at U in) / (at U in + 1 − at U in)
element  measured from                       HSE06  at U in  at U in + 1  U (eV)
Cr       the mean of the filled Br p levels  0.609  -0.353   -0.853       1.79

Our DFT code, linear response in r²SCAN+U, polymorph S11, in the lowest state of an earlier search, with U in = Cr 1.79 eV, cell repeated 1×1×1
Crystal: 60 atoms, lattice volume = 1386.744 Å³
Cr (atom 12 and its equivalents): n₀ = 4.6002, χ₀ = -0.4353 eV⁻¹, χ = -0.1405 eV⁻¹, U = 4.733 eV
Cr (atom 13 and its equivalents): n₀ = 4.7251, χ₀ = -0.4262 eV⁻¹, χ = -0.1490 eV⁻¹, U = 4.311 eV
Cr (atom 14 and its equivalents): n₀ = 4.6002, χ₀ = -0.4383 eV⁻¹, χ = -0.1408 eV⁻¹, U = 4.731 eV
Cr (atom 15 and its equivalents): n₀ = 4.7241, χ₀ = -0.4261 eV⁻¹, χ = -0.1491 eV⁻¹, U = 4.305 eV
Cr (atom 16 and its equivalents): n₀ = 4.6345, χ₀ = -0.1804 eV⁻¹, χ = -0.1149 eV⁻¹, U = 3.156 eV
Cr (atom 17 and its equivalents): n₀ = 4.7568, χ₀ = -0.3776 eV⁻¹, χ = -0.1409 eV⁻¹, U = 4.417 eV
Cr (atom 18 and its equivalents): n₀ = 4.6296, χ₀ = -0.2033 eV⁻¹, χ = -0.1191 eV⁻¹, U = 3.455 eV
Cr (atom 19 and its equivalents): n₀ = 4.7670, χ₀ = -0.4646 eV⁻¹, χ = -0.1483 eV⁻¹, U = 4.555 eV
(the other sites' lines are left out, though they count in each element's mean)

Our DFT code, linear response in r²SCAN+U, polymorph S11, in the lowest state of the search below, with U in = Cr 4.1 eV, cell repeated 1×1×1
Crystal: 60 atoms, lattice volume = 1386.744 Å³
The response gave no U.

Mean energy of the shell's filled levels (eV), polymorph S11, and the U at which r²SCAN+U meets HSE06: U in + (HSE06 − at U in) / (at U in + 1 − at U in)
element  measured from                       HSE06  at U in  at U in + 1  U (eV)
Cr       the mean of the filled Br p levels  0.609  -0.544   -0.981       1.46



Occupation-matrix control in r²SCAN+U, polymorph S11, Cr with 4 electrons: 9 of 9 starts converged (the shell has 5 high-spin fillings), and the lowest 9 are listed
start                     above lowest (eV an ion)  gap (eV)  moments (μB)
↑ z2 xz yz xy, ↓ none     0.0000                    0.13      Cr |m| 3.55 to 3.73 As |m| 0.12 to 0.32
↑ xz yz x2-y2 xy, ↓ none  0.0000                    0.12      Cr |m| 3.55 to 3.73 As |m| 0.12 to 0.32
↑ z2 xz x2-y2 xy, ↓ none  0.0000                    0.12      Cr |m| 3.55 to 3.73 As |m| 0.12 to 0.32
↑ z2 xz yz x2-y2, ↓ none  0.0000                    0.12      Cr |m| 3.55 to 3.73 As |m| 0.12 to 0.32
↑ z2 yz x2-y2 xy, ↓ none  0.0000                    0.12      Cr |m| 3.55 to 3.73 As |m| 0.12 to 0.32
↑ xz yz xy, ↓ xy          0.5145                    0.22      Cr |m| 1.61 to 3.79 As |m| 0.07 to 0.32
↑ xz yz xy, ↓ xz          0.6918                    0.24      Cr |m| 1.83 to 3.76 As |m| 0.10 to 0.15
↑ xz yz, ↓ xz yz          1.6004                    0.64      Cr |m| 0.00 to 1.73 As |m| 0.02 to 0.16
↑ xz xy, ↓ xz xy          1.6008                    0.64      Cr |m| 0.00 to 1.75 As |m| 0.01 to 0.16

Our DFT code, U-ramping in r²SCAN+U, polymorph S11 (some columns)
ramp step   1: up U = 0.0000 eV  F+E_penalty+E_count = -156094.42558842 eV  (n_scf = 37, accepted)
ramp step   2: up U = 0.2500 eV  F+E_penalty+E_count = -156093.23237558 eV  (n_scf = 21, accepted)
ramp step   3: up U = 0.5000 eV  F+E_penalty+E_count = -156092.05834326 eV  (n_scf = 21, accepted)
ramp step   4: up U = 1.0000 eV  F+E_penalty+E_count = -156089.76677295 eV  (n_scf = 22, accepted)
ramp step   5: up U = 1.5000 eV  F+E_penalty+E_count = -156087.54907548 eV  (n_scf = 22, accepted)
ramp step   6: up U = 2.2500 eV  F+E_penalty+E_count = -156084.35765711 eV  (n_scf = 24, accepted)
ramp step   7: up U = 3.0000 eV  F+E_penalty+E_count = -156081.32325219 eV  (n_scf = 28, accepted)
ramp step   8: up U = 3.7500 eV  F+E_penalty+E_count = -156078.44814997 eV  (n_scf = 36, rejected: om_jump)
ramp step   9: up U = 3.3750 eV  F+E_penalty+E_count = -156079.86523313 eV  (n_scf = 38, rejected: om_jump)
ramp step  10: up U = 3.1875 eV  F+E_penalty+E_count = -156080.58879972 eV  (n_scf = 33, accepted)
ramp step  11: up U = 3.3750 eV  F+E_penalty+E_count = -156079.86523313 eV  (n_scf = 30, accepted)
ramp step  12: up U = 3.7500 eV  F+E_penalty+E_count = -156078.44814997 eV  (n_scf = 24, accepted)
ramp step  13: up U = 4.1000 eV  F+E_penalty+E_count = -156077.15823633 eV  (n_scf = 23, accepted)
